# The study of a defect in HSE06 for F2-1: TaVAu2O6

Its self-consistent runs, the preliminary ones and those for corrections included. Energies and band edges depend on the cutoff and k-points, and different programs and functionals share no zero. A gap that is reported also takes in k-points off these meshes
| Program | Functional | Cutoff (eV) | Cell | Å³/atom | k-points | Energy (eV) | Band edges on its mesh (eV) | Pressure (GPa) | Largest force (eV/Å) |
| --- | --- | --- | --- | --- | --- | --- | --- | --- | --- |
| Our DFT code | r2scan+rvv10 | 500 | Au4Ta2V2O12 | 13.321 | 14 | −85184.44642 | 10.5049 11.6495 | −0.470 | 0.1400 |
| Our DFT code | r2scan+rvv10 | 500 | Au4Ta2V2O12 | 13.297 | 14 | −85184.44879 | 10.5536 11.7103 | −0.010 | 0.0064 |
| Our DFT code | r2scan+rvv10 | 500 | Au4Ta2V2O12 | 13.297 | 44 | −85184.44999 | 10.7393 11.6278 | −0.012 | 0.0070 |
| Our DFT code | r2scan (the frozen core as stored) | 500 | Au4Ta2V2O12 | 13.297 | 14 | −85207.38721 | 10.5677 11.7284 | 1.455 | 0.0767 |
| Our DFT code | r2scan (the frozen core as stored) | 500 | Au4Ta2V2O12 | 13.297 | 44 | −85207.38840 | 10.7522 11.6471 | 1.453 | 0.0748 |
| Our DFT code | r2scan (the frozen core as stored) | 500 | Au4Ta2V2O12 | 13.297 | 44 | −85207.38840 | 10.7522 11.6471 |  |  |
| Our DFT code | hse06 (the frozen core as stored) | 500 | Au4Ta2V2O12 | 13.297 | 20 | −85108.17254 | 10.4708 11.9842 |  |  |
| Our DFT code | r2scan (the frozen core as stored) | 500 | Au4Ta2V2O12 | 13.297 | 24 | −85207.38863 | 10.7409 11.6906 | 1.454 | 0.0742 |
| VASP | r2scan | 420 | Au4Ta2V2O12 | 13.297 | 24 | −437.99581 |  | 0.734 | 0.4682 |
| VASP | r2scan+rvv10 | 420 | Au4Ta2V2O12 | 13.297 | 24 | −433.71324 |  | −0.578 | 0.5177 |
| Our DFT code | r2scan | 500 | Au4Ta2V2O12 | 13.297 | 14 | −85207.36107 | 10.5707 11.7337 | 1.560 | 0.0606 |
| Our DFT code | r2scan | 500 | Au4Ta2V2O12 | 13.297 | 44 | −85207.36226 | 10.7552 11.6523 | 1.558 | 0.0600 |
| Our DFT code | r2scan | 500 | Au4Ta2V2O12 | 13.297 | 30 | −85207.36214 | 10.6202 11.6844 |  |  |

Its other runs
| Program | Run | Functional | Cutoff or basis | Atoms | k-mesh | Charge | Energy (eV) | Levels round the gap (eV) |
| --- | --- | --- | --- | --- | --- | --- | --- | --- |
| VASP | supercell | pbesol | 300 eV | 80 | one point |  | −630.77786 | 3.861 3.967 5.136 5.141 |
| VASP | supercell | pbesol | 300 eV | 79 | one point | -1 | −621.78773 | 3.577 3.697 4.846 4.876 |
| VASP | supercell | pbesol | 300 eV | 79 | one point | -1 | −622.69467 | 3.650 3.686 4.879 4.902 |
| VASP | supercell | pbesol | 300 eV | 79 | one point | -1 | −623.16502 | 3.636 3.729 4.904 4.923 |
| VASP | supercell | pbesol | 300 eV | 79 | one point | -1 | −622.69915 | 3.650 3.685 4.880 4.901 |
| VASP | supercell | pbesol | 300 eV | 79 | one point | -1 | −622.69858 | 3.649 3.685 4.879 4.903 |
| VASP | supercell | pbesol | 300 eV | 79 | one point | -1 | −622.20659 | 3.667 3.856 4.891 4.913 |
| VASP | supercell | pbesol | 300 eV | 79 | one point | -1 | −623.16526 | 3.636 3.729 4.903 4.924 |
| VASP | supercell | pbesol | 300 eV | 79 | one point | -1 | −623.16412 | 3.636 3.730 4.904 4.922 |
| VASP | supercell | pbesol | 300 eV | 79 | one point | -1 | −623.16430 | 3.636 3.729 4.902 4.922 |
| VASP | supercell | pbesol | 300 eV | 79 | one point | +1 | −630.47639 | 3.394 3.511 3.585 4.880 |
| VASP | supercell | pbesol | 300 eV | 79 | one point | +1 | −630.47674 | 3.394 3.511 3.584 4.881 |
| VASP | supercell | pbesol | 300 eV | 79 | one point | +1 | −623.92772 | 3.652 3.753 4.353 4.821 |
| VASP | supercell | pbesol | 300 eV | 79 | one point | -1 | −623.16536 | 3.636 3.729 4.902 4.924 |
| VASP | supercell | pbesol | 300 eV | 79 | one point |  | −626.87166 | 3.554 3.626 4.884 4.905; 3.468 3.593 3.684 4.898 |
| VASP | supercell | pbesol | 300 eV | 79 | one point |  | −626.87133 | 3.553 3.626 4.885 4.904; 3.466 3.592 3.684 4.899 |
| VASP | supercell | pbesol | 300 eV | 79 | one point |  | −626.87185 | 3.554 3.627 4.885 4.905; 3.468 3.593 3.685 4.899 |
| VASP | supercell | r2scan+rvv10 | 420 eV | 80 | one point |  | −1735.08180 | 3.504 3.605 4.954 4.974 |
| VASP | supercell | r2scan+rvv10 | 420 eV | 79 | one point | -1 | −1681.28330 | 3.284 3.369 4.730 4.749 |
| VASP | supercell | r2scan+rvv10 | 420 eV | 79 | one point | +1 | −1681.00323 | 3.300 3.397 4.106 4.640 |
| VASP | supercell distorted for a carrier | pbesol | 300 eV | 79 | one point | -1 | −623.05872 | 3.670 3.771 4.917 4.941 |
| VASP | supercell | pbesol | 300 eV | 80 | one point |  | −630.77644 | 3.859 3.966 5.133 5.140 |
| VASP | supercell | hse06 | 420 eV | 79 | one point | -1 | −723.02522 | 2.937 3.031 5.080 5.110 |
| VASP | supercell | hse06 | 420 eV | 80 | one point |  | −729.39279 | 3.154 3.263 5.299 5.329 |
| VASP | supercell | hse06 | 420 eV | 79 | one point |  | −726.20665 | 2.777 2.866 5.066 5.094; 2.743 3.003 3.330 5.093 |
